# A search for the voltage window for F4-1: Rb3SrCaCdCl9

Its self-consistent runs, the preliminary ones and those for corrections included. Energies and band edges depend on the cutoff and k-points, and different programs and functionals share no zero
| Program | Functional | Cutoff (eV) | Cell | Å³/atom | k-points | Energy (eV) | Pressure (GPa) | Largest force (eV/Å) |
| --- | --- | --- | --- | --- | --- | --- | --- | --- |
| VASP | r2scan+rvv10 (spin) | 500 | Ca4Rb4Cl12 | 30.157 | 5 | −231.63741 |  | 0.0134 |
| VASP | r2scan+rvv10 | 600 | Ca4Rb4Cl12 | 29.364 | 5 | −231.71191 | 0.011 | 0.0046 |
| VASP | r2scan+rvv10 | 600 | Ca4Rb4Cl12 | 29.364 | 12 | −231.71262 | 0.067 | 0.0042 |
| VASP | r2scan+rvv10 (spin) | 500 | Rb8Cd2Cl12 | 31.852 | 4 | −280.91305 |  | 0.0363 |
| VASP | r2scan+rvv10 | 600 | Rb8Cd2Cl12 | 30.891 | 2 | −280.97588 | 0.015 | 0.0103 |
| VASP | r2scan+rvv10 | 600 | Rb8Cd2Cl12 | 30.891 | 8 | −280.98028 | 0.058 | 0.0107 |
| VASP | r2scan+rvv10 (spin) | 500 | Rb4Cd4Cl12 | 27.572 | 6 | −247.49227 |  | 0.0359 |
| VASP | r2scan+rvv10 | 600 | Rb4Cd4Cl12 | 26.546 | 5 | −247.57208 | 0.017 | 0.0162 |
| VASP | r2scan+rvv10 | 600 | Rb4Cd4Cl12 | 26.546 | 16 | −247.57321 | 0.072 | 0.0140 |
| VASP | r2scan+rvv10 (spin) | 500 | Rb4Sr8Cl20 | 28.573 | 5 | −423.48500 |  | 0.0449 |
| VASP | r2scan+rvv10 | 600 | Rb4Sr8Cl20 | 27.727 | 3 | −423.58384 | 0.006 | 0.0067 |
| VASP | r2scan+rvv10 | 600 | Rb4Sr8Cl20 | 27.727 | 11 | −423.58831 | 0.066 | 0.0060 |
| VASP | r2scan+rvv10 (spin) | 500 | Li1Cl1 | 16.998 | 10 | −14.03082 |  | 0.0000 |
| VASP | r2scan+rvv10 | 600 | Li1Cl1 | 16.451 | 10 | −14.03993 | −0.006 | 0.0000 |
| VASP | r2scan+rvv10 | 600 | Li1Cl1 | 16.451 | 35 | −14.04104 | 0.012 | 0.0000 |
| VASP | r2scan+rvv10 (spin) | 500 | Rb2Ca2Cl6 | 30.206 | 5 | −115.77562 |  | 0.0219 |
| VASP | r2scan+rvv10 | 600 | Rb2Ca2Cl6 | 29.417 | 5 | −115.81587 | 0.030 | 0.0047 |
| VASP | r2scan+rvv10 | 600 | Rb2Ca2Cl6 | 29.417 | 12 | −115.81620 | 0.081 | 0.0048 |
